# Optical properties: Ta5Sb4As5Se8N18, polymorph S11

The nominal charges in Ta5Sb4As5Se8N18 are Ta +5, Sb +5, As +5, Se -2 and N -3.

Optical properties of Ta5Sb4As5Se8N18 in polymorph S11
Structure: S11 (P1), 40 atoms
Method: independent electrons in r²SCAN+rVV10, with an assumed damping of 0.1 eV
Left out: excitons, local fields (not in the ±; a field response has them), transitions that need a phonon, spin–orbit coupling in the spectrum, bands over 23 eV up, off-diagonal parts between bands
Not reliable: VASP's plasma energy along an axis with only two k-points, where symmetry can cancel the velocity, and so the anisotropy and the infrared along it
Not in the ±: the smearing and the few k-points, which can lower or raise VASP's plasma energy, in other structures often by over 10%
Not converged with the k-mesh: the plasma energy, and so the infrared


VASP, squared plasma energy along x, y, z (eV²; no gap; filling smeared by 0.2 eV; no spin)
5×2×2: 1.792, 0.027, 0.000
6×2×2: 9.382, 0.031, 0.000
7×2×2: 5.559, 0.017, 0.000
mean: 5.578, 0.025, -0.000
no free electrons' plasma edge (ε₁ is already positive at 0.1 eV) along: y, z

First and highest prominent peaks of the mean ε₂ between bands from 0.3 to 10 eV
4.04 eV: 8.88

Colour of reflected daylight (CIELAB)
L* 62, a* 0, b* -2

Values (of the mean spectrum of three close k-meshes; ± is their scatter, and at least the last digit; the count along a₂ and a₃ wasn't varied)
Plasma energy of the free electrons, as a root mean square (eV): 1.37 ± 0.50
Greatest principal plasma energy (eV): 2.36 ± 0.87
Plasma edge along x, where ε₁ first rises through zero (eV): 0.77 ± 0.22
Reflectance at 193 nm (%): 31.1 ± 0.5
Reflectance at 450 nm (%): 30.9 ± 0.5
Reflectance at 589 nm (%): 29.5 ± 0.8
Reflectance at 1550 nm (%): 21.7 ± 10.6



Wall time and hardware
Rough PBE steps, only to start the orbitals (for the spectrum), in VASP at 600 eV, 40 atoms of S11 (P1), 32 k-points, 208 bands: 1120 s on 16 CPU cores (AMD EPYC)
r²SCAN+rVV10, self-consistent (for the spectrum), in VASP at 600 eV, 40 atoms of S11 (P1), 32 k-points, 208 bands: 1331 s on 16 CPU cores (AMD EPYC)
r²SCAN+rVV10, dielectric function at the held density (for the spectrum), in VASP at 600 eV, 40 atoms of S11 (P1), 12 k-points, 432 bands: 701 s on 16 CPU cores (AMD EPYC)
r²SCAN+rVV10, dielectric function at the held density (for the spectrum; 2 runs of its k-mesh series together), in VASP at 600 eV, 40 atoms of S11 (P1), 16 k-points, 432 bands: 1897 s on 16 CPU cores (AMD EPYC)

Further known sources of error: the limited number of empty bands.
